# More states and competing phases in DFT: RbMg2Tl4HgI10

DFT here is VASP in r²SCAN+rVV10.

S334, as DFT relaxed it:
Cm; a 43.684, b 4.504, c 13.870, α 90.0, β 96.2, γ 90.0
Rb 2a 0.317 0.000 0.964
Rb 2a 0.051 0.000 0.493
Mg 2a 0.139 0.500 0.721
Mg 2a 0.036 0.500 0.190
Mg 2a 0.292 0.500 0.282
Mg 2a 0.395 0.500 0.820
Tl 2a 0.228 0.000 0.879
Tl 2a 0.205 0.000 0.116
Tl 2a 0.435 0.000 0.173
Tl 2a 0.376 0.000 0.447
Tl 2a 0.268 0.000 0.585
Tl 2a 0.017 0.000 0.881
Tl 2a 0.121 0.000 0.045
Tl 2a 0.161 0.000 0.409
Hg 2a 0.214 0.500 0.499
Hg 2a 0.462 0.000 0.687
I 2a 0.415 0.500 0.331
I 2a 0.274 0.500 0.776
I 2a 0.023 0.500 0.673
I 2a 0.161 0.500 0.222
I 2a 0.359 0.000 0.741
I 2a 0.382 0.500 0.010
I 2a 0.316 0.500 0.484
I 2a 0.332 0.000 0.236
I 2a 0.078 0.000 0.253
I 2a 0.062 0.500 0.002
I 2a 0.116 0.500 0.519
I 2a 0.098 0.000 0.767
I 2a 0.445 0.000 0.881
I 2a 0.423 0.500 0.624
I 2a 0.265 0.500 0.081
I 2a 0.248 0.000 0.325
I 2a 0.494 0.500 0.102
I 2a 0.002 0.500 0.349
I 2a 0.168 0.500 0.917
I 2a 0.183 0.000 0.674
Rb has 8 I at 3.57–4.13 Å; Mg has 6 I at 2.75–3.20 Å; Tl has 6 to 8 I at 3.27–4.11 Å; Hg has 4 or 7 I at 2.69–4.41 Å.

The relaxation of S334 on the coarser k-mesh, printed by the script:
step    energy/eV  volume/Å³  force/(eV/Å)  pressure/GPa  cycles
   1  -1086.03966   1321.198        0.2017          0.68      19
   2  -1086.08264   1347.793        0.2046         0.284      21
   3  -1086.13036   1350.373        0.0667         0.101       5
   4   -1086.1357   1352.672        0.0523         0.018      19
   5  -1086.13526   1356.533        0.0205         -0.06      18

VASP's OSZICAR for S334, on the final 5×2×1 k-mesh:
       N       E                     dE             d eps       ncg     rms          rms(c)
DAV:   1    -0.108622382706E+04   -0.10862E+04   -0.83819E+00  3320   0.145E+01    0.652E+00
DAV:   2    -0.108621049029E+04    0.13337E-01   -0.93287E-01  4096   0.485E+00    0.438E+00
DAV:   3    -0.108619174592E+04    0.18744E-01   -0.11281E-01  4192   0.167E+00    0.331E+00
DAV:   4    -0.108618838893E+04    0.33570E-02   -0.45673E-02  4464   0.946E-01    0.184E+00
DAV:   5    -0.108618805660E+04    0.33234E-03   -0.16036E-02  3920   0.484E-01    0.113E+00
DAV:   6    -0.108618789995E+04    0.15665E-03   -0.24770E-03  4336   0.170E-01    0.944E-01
DAV:   7    -0.108618778696E+04    0.11298E-03   -0.49033E-04  4184   0.913E-02    0.519E-01
DAV:   8    -0.108618775105E+04    0.35917E-04   -0.26394E-04  4144   0.902E-02    0.176E-01
DAV:   9    -0.108618774556E+04    0.54832E-05   -0.49679E-05  2896   0.310E-02
   1 F= -.10861877E+04 E0= -.10861877E+04  d E =-.244317E-40

S319, as DFT relaxed it:
P1; a 4.510, b 13.810, c 21.821, α 81.1, β 84.2, γ 89.8
Rb 0.983 0.488 0.314
Rb 0.097 0.395 0.090
Mg 0.573 0.706 0.148
Mg 0.473 0.161 0.351
Mg 0.720 0.288 0.833
Mg 0.823 0.825 0.633
Tl 0.158 0.883 0.968
Tl 0.136 0.112 0.013
Tl 0.363 0.141 0.558
Tl 0.309 0.506 0.667
Tl 0.245 0.978 0.791
Tl 0.207 0.608 0.869
Tl 0.934 0.847 0.427
Tl 0.049 0.013 0.193
Hg 0.643 0.489 0.494
Hg 0.656 0.530 0.974
I 0.850 0.356 0.581
I 0.704 0.792 0.875
I 0.447 0.630 0.409
I 0.590 0.195 0.107
I 0.283 0.753 0.716
I 0.805 0.019 0.669
I 0.749 0.494 0.786
I 0.257 0.251 0.750
I 0.012 0.232 0.268
I 0.489 0.967 0.316
I 0.548 0.501 0.188
I 0.034 0.744 0.231
I 0.371 0.895 0.545
I 0.865 0.653 0.574
I 0.695 0.087 0.890
I 0.181 0.331 0.922
I 0.923 0.090 0.441
I 0.421 0.332 0.414
I 0.599 0.906 0.090
I 0.115 0.669 0.057
Rb has 7 or 8 I at 3.51–4.16 Å; Mg has 6 I at 2.83–3.10 Å; Tl has 6 to 8 I at 3.27–3.84 Å; Hg has 3 or 6 I at 2.68–4.19 Å.

The relaxation of S319 on the coarser k-mesh, printed by the script:
step    energy/eV  volume/Å³  force/(eV/Å)  pressure/GPa  cycles
   1  -1086.16036   1307.215        0.1569         0.662      28
   2  -1086.19994    1333.53        0.1408         0.284      24
   3  -1086.25489   1335.732        0.0689         0.115      26
   4  -1086.26642   1335.691        0.0326         0.012      21

VASP's OSZICAR for S319, on the final 5×2×1 k-mesh:
       N       E                     dE             d eps       ncg     rms          rms(c)
DAV:   1    -0.108644131696E+04   -0.10864E+04   -0.89649E+00  3456   0.163E+01    0.114E+01
DAV:   2    -0.108641451500E+04    0.26802E-01   -0.24264E+00  3648   0.625E+00    0.102E+01
DAV:   3    -0.108633378794E+04    0.80727E-01   -0.24770E-01  4064   0.240E+00    0.669E+00
DAV:   4    -0.108629405103E+04    0.39737E-01   -0.14798E-01  3800   0.145E+00    0.164E+00
DAV:   5    -0.108630539451E+04   -0.11343E-01   -0.11347E-01  3528   0.768E-01    0.112E+00
DAV:   6    -0.108630225770E+04    0.31368E-02   -0.13154E-02  4320   0.539E-01    0.102E+00
DAV:   7    -0.108630172895E+04    0.52875E-03   -0.72280E-03  4568   0.251E-01    0.118E+00
DAV:   8    -0.108630143894E+04    0.29001E-03   -0.12618E-03  4152   0.138E-01    0.725E-01
DAV:   9    -0.108630084820E+04    0.59074E-03   -0.60203E-04  3728   0.112E-01    0.571E-01
DAV:  10    -0.108630068512E+04    0.16308E-03   -0.67960E-04  3168   0.716E-02    0.508E-01
DAV:  11    -0.108630068430E+04    0.81988E-06   -0.15697E-04  3816   0.406E-02    0.264E-01
DAV:  12    -0.108630068238E+04    0.19155E-05   -0.73471E-06  1608   0.132E-02
   1 F= -.10863007E+04 E0= -.10863007E+04  d E =-.581897E-71

S377, as DFT relaxed it:
P1; a 4.463, b 13.955, c 21.823, α 85.5, β 84.2, γ 90.0
Rb 0.819 0.891 0.412
Rb 0.971 0.415 0.108
Mg 0.448 0.733 0.152
Mg 0.342 0.200 0.358
Mg 0.603 0.272 0.841
Mg 0.707 0.814 0.634
Tl 0.040 0.877 0.969
Tl 0.016 0.118 0.017
Tl 0.232 0.141 0.584
Tl 0.188 0.440 0.670
Tl 0.125 0.952 0.799
Tl 0.087 0.587 0.875
Tl 0.864 0.522 0.326
Tl 0.932 0.042 0.185
Hg 0.534 0.522 0.981
Hg 0.253 0.575 0.487
I 0.725 0.314 0.598
I 0.587 0.774 0.875
I 0.338 0.700 0.381
I 0.469 0.218 0.112
I 0.171 0.728 0.706
I 0.683 0.995 0.682
I 0.628 0.470 0.791
I 0.144 0.224 0.761
I 0.880 0.284 0.283
I 0.371 0.023 0.306
I 0.424 0.538 0.205
I 0.909 0.788 0.230
I 0.250 0.875 0.545
I 0.728 0.612 0.568
I 0.576 0.076 0.897
I 0.060 0.324 0.930
I 0.800 0.143 0.446
I 0.318 0.398 0.436
I 0.480 0.921 0.087
I 0.993 0.677 0.064
Rb has 7 I at 3.53–4.16 Å; Mg has 6 I at 2.80–3.35 Å; Tl has 6 to 8 I at 3.30–4.12 Å; Hg has 4 or 6 I at 2.78–4.25 Å.

The relaxation of S377 on the coarser k-mesh, printed by the script:
step    energy/eV  volume/Å³  force/(eV/Å)  pressure/GPa  cycles
   1  -1085.91123   1321.246        0.2584         0.676      11
   2  -1085.93933    1347.83        0.2627         0.265      23
   3  -1086.02238   1344.884        0.1197         0.156      23
   4  -1086.04732   1346.782        0.0438        -0.028      18
   5  -1086.04931   1347.795        0.0211        -0.049       5

VASP's OSZICAR for S377, on the final 5×2×1 k-mesh:
       N       E                     dE             d eps       ncg     rms          rms(c)
DAV:   1    -0.108620949870E+04   -0.10862E+04   -0.85506E+00  3256   0.142E+01    0.148E+01
DAV:   2    -0.108618983976E+04    0.19659E-01   -0.90994E-01  4176   0.515E+00    0.126E+01
DAV:   3    -0.108619527385E+04   -0.54341E-02   -0.41331E-01  3848   0.389E+00    0.157E+01
DAV:   4    -0.108617175240E+04    0.23521E-01   -0.19615E-01  3728   0.294E+00    0.211E+00
DAV:   5    -0.108617438244E+04   -0.26300E-02   -0.36432E-02  4416   0.579E-01    0.429E+00
DAV:   6    -0.108617407746E+04    0.30498E-03   -0.45355E-03  4304   0.350E-01    0.192E+00
DAV:   7    -0.108617441648E+04   -0.33902E-03   -0.37139E-03  4184   0.172E-01    0.225E+00
DAV:   8    -0.108617431606E+04    0.10042E-03   -0.77539E-04  3984   0.865E-02    0.278E+00
DAV:   9    -0.108617396316E+04    0.35291E-03   -0.51644E-04  3888   0.867E-02    0.151E+00
DAV:  10    -0.108617389243E+04    0.70730E-04   -0.90621E-04  4104   0.790E-02    0.343E-01
DAV:  11    -0.108617390026E+04   -0.78299E-05   -0.93374E-05  2536   0.308E-02
   1 F= -.10861739E+04 E0= -.10861739E+04  d E =-.149514-107

S493, as DFT relaxed it:
P1; a 4.459, b 13.819, c 22.022, α 94.4, β 95.8, γ 90.1
Rb 0.158 0.463 0.328
Rb 0.935 0.402 0.895
Mg 0.415 0.722 0.850
Mg 0.327 0.191 0.643
Mg 0.566 0.266 0.156
Mg 0.665 0.821 0.374
Tl 0.005 0.870 0.033
Tl 0.978 0.108 0.981
Tl 0.197 0.147 0.420
Tl 0.089 0.957 0.206
Tl 0.046 0.584 0.115
Tl 0.784 0.890 0.588
Tl 0.826 0.532 0.683
Tl 0.897 0.031 0.812
Hg 0.495 0.509 0.016
Hg 0.418 0.555 0.524
I 0.688 0.318 0.405
I 0.552 0.771 0.129
I 0.286 0.698 0.615
I 0.431 0.205 0.885
I 0.126 0.733 0.300
I 0.647 0.999 0.322
I 0.590 0.469 0.201
I 0.105 0.220 0.236
I 0.859 0.275 0.718
I 0.339 0.007 0.691
I 0.384 0.525 0.800
I 0.877 0.773 0.771
I 0.224 0.883 0.461
I 0.754 0.620 0.437
I 0.538 0.069 0.101
I 0.021 0.316 0.067
I 0.779 0.134 0.556
I 0.214 0.392 0.570
I 0.446 0.913 0.912
I 0.956 0.668 0.938
Rb has 7 or 8 I at 3.49–4.14 Å; Mg has 6 I at 2.80–3.34 Å; Tl has 5 to 8 I at 3.28–4.09 Å; Hg has 3 or 6 I at 2.73–4.23 Å.

The relaxation of S493 on the coarser k-mesh, printed by the script:
step    energy/eV  volume/Å³  force/(eV/Å)  pressure/GPa  cycles
   1   -1085.8648   1319.773        0.2678          0.66      10
   2  -1085.89938    1346.33        0.2724         0.293      22
   3  -1085.96903   1346.441        0.1108         0.126      19
   4  -1085.98971   1346.652         0.071        -0.012      60
   5   -1085.9941   1346.902        0.0807        -0.037      20
   6  -1085.99817   1347.128        0.0891        -0.036      52
   7   -1086.0009   1347.723        0.0431        -0.056      26
   8  -1086.00261   1346.155        0.0386        -0.018      19

VASP's OSZICAR for S493, on the final 5×2×1 k-mesh:
       N       E                     dE             d eps       ncg     rms          rms(c)
DAV:   1    -0.108617925945E+04   -0.10862E+04   -0.90296E+00  3384   0.163E+01    0.142E+01
DAV:   2    -0.108614341436E+04    0.35845E-01   -0.16555E+00  3960   0.579E+00    0.113E+01
DAV:   3    -0.108606351368E+04    0.79901E-01   -0.27183E-01  3928   0.317E+00    0.209E+00
DAV:   4    -0.108607313964E+04   -0.96260E-02   -0.17169E-01  3728   0.130E+00    0.115E+00
DAV:   5    -0.108607287029E+04    0.26935E-03   -0.19989E-02  4776   0.538E-01    0.185E+00
DAV:   6    -0.108607270233E+04    0.16796E-03   -0.23325E-03  4376   0.258E-01    0.767E-01
DAV:   7    -0.108607123246E+04    0.14699E-02   -0.18320E-03  3904   0.204E-01    0.405E-01
DAV:   8    -0.108607091467E+04    0.31779E-03   -0.25649E-03  3480   0.150E-01    0.436E-01
DAV:   9    -0.108607095484E+04   -0.40165E-04   -0.61605E-04  4392   0.996E-02    0.212E-01
DAV:  10    -0.108607096859E+04   -0.13751E-04   -0.44818E-05  2920   0.324E-02    0.250E-01
DAV:  11    -0.108607093516E+04    0.33434E-04   -0.45194E-05  2464   0.494E-02    0.119E-01
DAV:  12    -0.108607094795E+04   -0.12792E-04   -0.18276E-04  3232   0.488E-02    0.873E-02
DAV:  13    -0.108607095495E+04   -0.70019E-05   -0.72481E-05  2432   0.246E-02
   1 F= -.10860710E+04 E0= -.10860710E+04  d E =-.521734E-18

S135, as DFT relaxed it:
C2; a 16.404, b 13.022, c 13.315, α 90.0, β 90.0, γ 90.0
Rb 2b 0.500 0.270 0.500
Rb 2a 0.500 0.270 0.000
Mg 4c 0.500 0.527 0.751
Mg 4c 0.500 0.012 0.751
Tl 4c 0.750 0.019 0.109
Tl 4c 0.747 0.161 0.727
Tl 4c 0.753 0.878 0.727
Tl 4c 0.250 0.020 0.600
Hg 4c 0.421 0.770 0.000
I 4c 0.894 0.015 0.909
I 4c 0.603 0.178 0.243
I 4c 0.391 0.856 0.752
I 4c 0.101 0.025 0.410
I 4c 0.763 0.770 0.500
I 4c 0.747 0.770 0.000
I 4c 0.391 0.683 0.248
I 4c 0.603 0.361 0.757
I 4c 0.601 0.014 0.590
I 4c 0.394 0.024 0.091
Rb has 10 I at 3.84–4.15 Å; Mg has 4 I at 2.71–2.74 Å; Tl has 8 I at 3.34–3.91 Å; Hg has 1 I at 2.75 Å.

The relaxation of S135 on the coarser k-mesh, printed by the script:
step    energy/eV  volume/Å³  force/(eV/Å)  pressure/GPa  cycles
   1  -1086.44607    1382.25        0.2068         0.641      10
   2  -1086.49565   1410.042        0.2113         0.347      20
   3  -1086.53777   1422.099        0.0151         0.014      11

VASP's OSZICAR for S135, on the final 3×3×2 k-mesh:
       N       E                     dE             d eps       ncg     rms          rms(c)
DAV:   1    -0.108667399790E+04   -0.10867E+04   -0.84033E+00  4480   0.146E+01    0.106E+01
DAV:   2    -0.108665336312E+04    0.20635E-01   -0.85250E-01  5384   0.473E+00    0.956E+00
DAV:   3    -0.108663786860E+04    0.15495E-01   -0.21909E-01  5088   0.245E+00    0.193E+00
DAV:   4    -0.108663798600E+04   -0.11739E-03   -0.62236E-02  5432   0.128E+00    0.117E+00
DAV:   5    -0.108663815801E+04   -0.17201E-03   -0.90215E-03  6136   0.295E-01    0.102E+00
DAV:   6    -0.108663795259E+04    0.20542E-03   -0.16573E-03  5424   0.161E-01    0.282E-01
DAV:   7    -0.108663789973E+04    0.52861E-04   -0.66217E-04  5648   0.945E-02    0.134E-01
DAV:   8    -0.108663790998E+04   -0.10252E-04   -0.13737E-04  5144   0.492E-02    0.694E-02
DAV:   9    -0.108663791288E+04   -0.28996E-05   -0.33612E-05  3056   0.263E-02
   1 F= -.10866379E+04 E0= -.10866379E+04  d E =-.681621E-68

S194, as DFT relaxed it:
P1; a 10.429, b 10.446, c 13.322, α 90.6, β 90.3, γ 104.3
Rb 0.232 0.252 0.493
Rb 0.734 0.748 0.494
Mg 0.147 0.050 0.752
Mg 0.978 0.994 0.234
Mg 0.530 0.662 0.753
Mg 0.475 0.494 0.237
Tl 0.868 0.384 0.262
Tl 0.093 0.611 0.732
Tl 0.585 0.103 0.261
Tl 0.229 0.743 0.101
Tl 0.235 0.253 0.994
Tl 0.720 0.234 0.595
Tl 0.709 0.225 0.880
Tl 0.235 0.753 0.400
Hg 0.804 0.664 0.989
Hg 0.654 0.828 0.996
I 0.080 0.892 0.587
I 0.206 0.434 0.233
I 0.729 0.532 0.743
I 0.882 0.095 0.400
I 0.477 0.006 0.485
I 0.482 0.987 0.004
I 0.017 0.250 0.751
I 0.088 0.893 0.914
I 0.921 0.726 0.244
I 0.965 0.493 0.992
I 0.536 0.761 0.247
I 0.399 0.207 0.756
I 0.247 0.057 0.232
I 0.374 0.601 0.586
I 0.570 0.379 0.080
I 0.684 0.916 0.744
I 0.358 0.586 0.907
I 0.579 0.400 0.401
I 0.884 0.112 0.080
I 0.977 0.489 0.494
Rb has 10 I at 3.75–4.25 Å; Mg has 4 I at 2.71–2.76 Å; Tl has 7 to 10 I at 3.27–4.23 Å; Hg has 1 I at 2.73 Å.

The relaxation of S194 on the coarser k-mesh, printed by the script:
step    energy/eV  volume/Å³  force/(eV/Å)  pressure/GPa  cycles
   1  -1086.36822   1367.788        0.1923         0.623      13
   2  -1086.41982   1395.314        0.1978         0.289      24
   3  -1086.45185   1406.404        0.0179         0.011      69

VASP's OSZICAR for S194, on the final 3×3×2 k-mesh:
       N       E                     dE             d eps       ncg     rms          rms(c)
DAV:   1    -0.108652821000E+04   -0.10865E+04   -0.17602E-04  3920   0.284E-02    0.134E-01
DAV:   2    -0.108652821121E+04   -0.12066E-05   -0.12613E-05  3272   0.241E-02    0.128E-01
DAV:   3    -0.108652821501E+04   -0.37978E-05   -0.96037E-06  3296   0.236E-02    0.397E-02
DAV:   4    -0.108652821356E+04    0.14425E-05   -0.47398E-06  2704   0.214E-02    0.697E-03
DAV:   5    -0.108652821319E+04    0.37801E-06   -0.48093E-06  2768   0.127E-02
   1 F= -.10865282E+04 E0= -.10865282E+04  d E =-.848616E-37

S179, as DFT relaxed it:
P1; a 10.572, b 10.614, c 12.893, α 89.8, β 89.7, γ 76.5
Rb 0.263 0.764 0.512
Rb 0.750 0.272 0.517
Mg 0.063 0.069 0.667
Mg 0.952 0.963 0.149
Mg 0.513 0.533 0.785
Mg 0.515 0.532 0.256
Tl 0.406 0.129 0.290
Tl 0.619 0.919 0.767
Tl 0.117 0.416 0.284
Tl 0.904 0.632 0.766
Tl 0.273 0.775 0.020
Tl 0.270 0.298 0.622
Tl 0.248 0.265 0.915
Tl 0.766 0.777 0.401
Hg 0.676 0.198 0.019
Hg 0.833 0.353 0.027
I 0.915 0.910 0.947
I 0.454 0.794 0.264
I 0.567 0.269 0.771
I 0.114 0.124 0.462
I 0.022 0.536 0.522
I 0.004 0.510 0.023
I 0.518 0.029 0.523
I 0.509 0.037 0.022
I 0.748 0.076 0.273
I 0.281 0.965 0.776
I 0.777 0.463 0.278
I 0.246 0.590 0.786
I 0.074 0.749 0.260
I 0.615 0.630 0.615
I 0.391 0.436 0.102
I 0.953 0.291 0.766
I 0.611 0.648 0.943
I 0.414 0.426 0.425
I 0.125 0.119 0.126
I 0.903 0.913 0.619
Rb has 10 I at 3.73–4.46 Å; Mg has 4 I at 2.70–2.79 Å; Tl has 7 to 9 I at 3.32–4.14 Å; Hg has 1 I at 2.72–2.74 Å.

The relaxation of S179 on the coarser k-mesh, printed by the script:
step    energy/eV  volume/Å³  force/(eV/Å)  pressure/GPa  cycles
   1  -1086.29179   1366.381        0.1835         0.668      35
   2  -1086.34192   1393.883         0.184          0.36      18
   3  -1086.38491   1406.848        0.0725         0.023      29
   4  -1086.38184   1408.388        0.1062        -0.077      25
   5  -1086.39455   1406.636        0.0231        -0.004      24

VASP's OSZICAR for S179, on the final 3×3×2 k-mesh:
       N       E                     dE             d eps       ncg     rms          rms(c)
DAV:   1    -0.108660918520E+04   -0.10866E+04   -0.89440E+00  5488   0.162E+01    0.113E+01
DAV:   2    -0.108658144428E+04    0.27741E-01   -0.13096E+00  6688   0.549E+00    0.927E+00
DAV:   3    -0.108653055710E+04    0.50887E-01   -0.20564E-01  6840   0.265E+00    0.206E+00
DAV:   4    -0.108653759231E+04   -0.70352E-02   -0.12085E-01  6512   0.108E+00    0.212E+00
DAV:   5    -0.108653736950E+04    0.22281E-03   -0.14028E-02  7768   0.462E-01    0.134E+00
DAV:   6    -0.108653681345E+04    0.55604E-03   -0.32575E-03  7136   0.237E-01    0.992E-01
DAV:   7    -0.108653632724E+04    0.48621E-03   -0.12166E-03  6672   0.182E-01    0.261E-01
DAV:   8    -0.108653632162E+04    0.56226E-05   -0.59814E-04  6984   0.131E-01    0.175E-01
DAV:   9    -0.108653631739E+04    0.42297E-05   -0.85156E-05  5352   0.384E-02
   1 F= -.10865363E+04 E0= -.10865363E+04  d E =-.648262E-61

S49, as DFT relaxed it:
Cm; a 43.564, b 4.489, c 14.052, α 90.0, β 96.7, γ 90.0
Rb 2a 0.195 0.500 0.508
Rb 2a 0.144 0.500 0.864
Mg 2a 0.282 0.000 0.717
Mg 2a 0.177 0.000 0.178
Mg 2a 0.429 0.000 0.294
Mg 2a 0.032 0.500 0.821
Tl 2a 0.304 0.500 0.407
Tl 2a 0.367 0.500 0.890
Tl 2a 0.344 0.500 0.125
Tl 2a 0.070 0.000 0.116
Tl 2a 0.011 0.000 0.488
Tl 2a 0.453 0.500 0.974
Tl 2a 0.409 0.500 0.613
Tl 2a 0.258 0.500 0.038
Hg 2a 0.082 0.000 0.396
Hg 2a 0.103 0.000 0.578
I 2a 0.048 0.500 0.298
I 2a 0.414 0.000 0.796
I 2a 0.161 0.000 0.681
I 2a 0.298 0.000 0.220
I 2a 0.492 0.500 0.749
I 2a 0.013 0.500 0.008
I 2a 0.454 0.000 0.496
I 2a 0.470 0.500 0.253
I 2a 0.218 0.500 0.248
I 2a 0.199 0.000 0.994
I 2a 0.260 0.000 0.516
I 2a 0.242 0.500 0.759
I 2a 0.078 0.000 0.882
I 2a 0.060 0.500 0.644
I 2a 0.404 0.000 0.095
I 2a 0.385 0.500 0.342
I 2a 0.131 0.500 0.108
I 2a 0.148 0.000 0.348
I 2a 0.308 0.000 0.917
I 2a 0.328 0.500 0.672
Rb has 7 or 8 I at 3.54–3.90 Å; Mg has 6 I at 2.84–3.11 Å; Tl has 6 to 8 I at 3.33–3.96 Å; Hg has 3 I at 2.77–3.15 Å.

The relaxation of S49 on the coarser k-mesh, printed by the script:
step    energy/eV  volume/Å³  force/(eV/Å)  pressure/GPa  cycles
   1  -1086.23586   1327.449        0.1795          0.73      14
   2  -1086.29451   1354.174        0.1863         0.336      32
   3  -1086.33896   1362.522        0.0327         0.066      22
   4   -1086.3415   1364.715        0.0165         0.014      17

VASP's OSZICAR for S49, on the final 5×2×1 k-mesh:
       N       E                     dE             d eps       ncg     rms          rms(c)
DAV:   1    -0.108653089332E+04   -0.10865E+04   -0.89840E+00  3248   0.161E+01    0.107E+01
DAV:   2    -0.108648134008E+04    0.49553E-01   -0.11225E+00  3976   0.564E+00    0.849E+00
DAV:   3    -0.108645647133E+04    0.24869E-01   -0.31370E-01  4008   0.299E+00    0.169E+00
DAV:   4    -0.108645892572E+04   -0.24544E-02   -0.11084E-01  3856   0.165E+00    0.185E+00
DAV:   5    -0.108645945031E+04   -0.52459E-03   -0.16235E-02  4608   0.455E-01    0.197E+00
DAV:   6    -0.108645986746E+04   -0.41714E-03   -0.28415E-03  4304   0.237E-01    0.787E-01
DAV:   7    -0.108645952215E+04    0.34530E-03   -0.11252E-03  3864   0.155E-01    0.140E+00
DAV:   8    -0.108645916295E+04    0.35920E-03   -0.12217E-03  4136   0.150E-01    0.102E+00
DAV:   9    -0.108645915720E+04    0.57479E-05   -0.29092E-04  3608   0.580E-02    0.750E-01
DAV:  10    -0.108645913227E+04    0.24936E-04   -0.45840E-05  2648   0.398E-02    0.505E-01
DAV:  11    -0.108645912833E+04    0.39312E-05   -0.19231E-05  1872   0.206E-02
   1 F= -.10864591E+04 E0= -.10864591E+04  d E =-.142208E-17

HgI, as DFT relaxed it:
I4/mmm; a 4.914, b 4.914, c 11.751, α 90.0, β 90.0, γ 90.0
Hg 4e 0.000 0.000 0.889
I 4e 0.000 0.000 0.654
Hg has 1 I at 2.76 Å.

The relaxation of HgI on the coarser k-mesh, printed by the script:
step   energy/eV  volume/Å³  force/(eV/Å)  pressure/GPa  cycles
   1  -147.19809    152.189        0.0715        -0.745      11
   2  -147.21273    149.161         0.073        -0.554      10
   3  -147.22789    139.365        0.0284         0.337      10
   4  -147.23032    142.359        0.0017        -0.024      11
   5  -147.23044    141.885         0.003         0.015      15

VASP's OSZICAR for HgI, on the final 5×5×4 k-mesh:
       N       E                     dE             d eps       ncg     rms          rms(c)
DAV:   1    -0.147249144317E+03   -0.14725E+03   -0.10310E+00  2880   0.104E+01    0.206E+00
DAV:   2    -0.147237350093E+03    0.11794E-01   -0.79370E-02  4184   0.239E+00    0.129E+00
DAV:   3    -0.147235450400E+03    0.18997E-02   -0.26031E-02  3440   0.113E+00    0.529E-01
DAV:   4    -0.147235606914E+03   -0.15651E-03   -0.28422E-03  3480   0.362E-01    0.491E-01
DAV:   5    -0.147235645000E+03   -0.38086E-04   -0.28198E-04  3328   0.125E-01    0.184E-01
DAV:   6    -0.147235489930E+03    0.15507E-03   -0.46350E-04  3552   0.182E-01    0.303E-02
DAV:   7    -0.147235498491E+03   -0.85611E-05   -0.57992E-05  3232   0.463E-02    0.294E-02
DAV:   8    -0.147235500287E+03   -0.17954E-05   -0.23794E-06  2576   0.145E-02    0.137E-02
DAV:   9    -0.147235501440E+03   -0.11539E-05   -0.12296E-06  2296   0.107E-02
   1 F= -.14723550E+03 E0= -.14723550E+03  d E =-.146505E-17

MgTlI3, as DFT relaxed it:
Pnma; a 10.098, b 4.308, c 16.146, α 90.0, β 90.0, γ 90.0
Mg 4c 0.164 0.250 0.054
Tl 4c 0.450 0.250 0.825
I 4c 0.718 0.750 0.787
I 4c 0.168 0.250 0.492
I 4c 0.522 0.250 0.605
Mg has 6 I at 2.82–2.97 Å; Tl has 8 I at 3.52–3.69 Å.

The relaxation of MgTlI3 on the coarser k-mesh, printed by the script:
step   energy/eV  volume/Å³  force/(eV/Å)  pressure/GPa  cycles
   1  -539.10302    723.553        0.0519        -0.526      14
   2  -539.13789    709.177        0.0474        -0.134       9
   3  -539.15183    702.393        0.0114        -0.007      10

VASP's OSZICAR for MgTlI3, on the final 6×3×2 k-mesh:
       N       E                     dE             d eps       ncg     rms          rms(c)
DAV:   1    -0.539174511469E+03   -0.53917E+03   -0.39089E+00  3672   0.108E+01    0.309E+00
DAV:   2    -0.539183371114E+03   -0.88596E-02   -0.40815E-01  5320   0.357E+00    0.281E+00
DAV:   3    -0.539173076257E+03    0.10295E-01   -0.42957E-02  4184   0.103E+00    0.930E-01
DAV:   4    -0.539174023207E+03   -0.94695E-03   -0.10052E-02  4896   0.276E-01    0.389E-01
DAV:   5    -0.539174040832E+03   -0.17625E-04   -0.36958E-04  4664   0.748E-02    0.324E-01
DAV:   6    -0.539173847456E+03    0.19338E-03   -0.14226E-04  4048   0.666E-02    0.215E-01
DAV:   7    -0.539173759264E+03    0.88192E-04   -0.50043E-04  3912   0.866E-02    0.105E-01
DAV:   8    -0.539173768918E+03   -0.96538E-05   -0.98772E-05  4464   0.288E-02    0.120E-01
DAV:   9    -0.539173769455E+03   -0.53702E-06   -0.20629E-06  2080   0.706E-03
   1 F= -.53917377E+03 E0= -.53917377E+03  d E =-.247809E-12

TlI, as DFT relaxed it:
Cmcm; a 4.595, b 12.893, c 5.203, α 90.0, β 90.0, γ 90.0
Tl 4c 0.000 0.606 0.750
I 4c 0.000 0.863 0.750
Tl has 7 I at 3.32–3.88 Å.

The relaxation of TlI on the coarser k-mesh, printed by the script:
step   energy/eV  volume/Å³  force/(eV/Å)  pressure/GPa  cycles
   1  -156.78877    161.655        0.0024        -0.774       9
   2  -156.80145    158.442        0.0068        -0.497      10
   3  -156.80784    153.333          0.01         0.069       9
   4  -156.80814    154.119        0.0043        -0.004      11

VASP's OSZICAR for TlI, on the final 5×5×4 k-mesh:
       N       E                     dE             d eps       ncg     rms          rms(c)
DAV:   1    -0.156805944456E+03   -0.15681E+03   -0.82442E-01  3172   0.950E+00    0.142E+00
DAV:   2    -0.156809493343E+03   -0.35489E-02   -0.83025E-02  3752   0.284E+00    0.122E+00
DAV:   3    -0.156809557456E+03   -0.64113E-04   -0.64058E-03  3840   0.884E-01    0.460E-01
DAV:   4    -0.156809729487E+03   -0.17203E-03   -0.46638E-04  3168   0.139E-01    0.770E-02
DAV:   5    -0.156809736473E+03   -0.69864E-05   -0.73270E-05  3896   0.110E-01    0.304E-02
DAV:   6    -0.156809739927E+03   -0.34543E-05   -0.37166E-06  2520   0.130E-02    0.137E-02
DAV:   7    -0.156809741565E+03   -0.16375E-05   -0.48381E-07  1596   0.104E-02    0.151E-03
DAV:   8    -0.156809742035E+03   -0.47069E-06   -0.24931E-07  1572   0.618E-03
   1 F= -.15680974E+03 E0= -.15680974E+03  d E =-.638575E-60

Tl2HgI4, as DFT relaxed it:
P21; a 7.930, b 8.190, c 9.083, α 90.0, β 106.7, γ 90.0
Tl 2a 0.769 0.962 0.444
Tl 2a 0.762 0.977 0.938
Hg 2a 0.228 0.026 0.809
I 2a 0.950 0.264 0.735
I 2a 0.022 0.741 0.755
I 2a 0.575 0.564 0.401
I 2a 0.568 0.577 0.887
Tl has 7 I at 3.47–3.63 Å; Hg has 4 I at 2.80–2.87 Å.

The relaxation of Tl2HgI4 on the coarser k-mesh, printed by the script:
step   energy/eV  volume/Å³  force/(eV/Å)  pressure/GPa  cycles
   1  -510.26404     594.37        0.0585        -0.597      18
   2  -510.30273     582.56        0.0598        -0.364      12
   3   -510.3357    571.667        0.0312        -0.153      13
   4  -510.34071    563.504         0.021         0.028      17
   5  -510.34114    564.996        0.0096         0.001      18

VASP's OSZICAR for Tl2HgI4, on the final 3×3×3 k-mesh:
       N       E                     dE             d eps       ncg     rms          rms(c)
DAV:   1    -0.510397425245E+03   -0.51040E+03   -0.30800E+00  2296   0.137E+01    0.288E+00
DAV:   2    -0.510373712489E+03    0.23713E-01   -0.38175E-01  3128   0.516E+00    0.211E+00
DAV:   3    -0.510367626081E+03    0.60864E-02   -0.58475E-02  2832   0.148E+00    0.943E-01
DAV:   4    -0.510368994087E+03   -0.13680E-02   -0.96583E-03  3272   0.498E-01    0.452E-01
DAV:   5    -0.510368835974E+03    0.15811E-03   -0.74920E-04  3104   0.167E-01    0.278E-01
DAV:   6    -0.510368785079E+03    0.50895E-04   -0.24804E-04  2568   0.682E-02    0.729E-02
DAV:   7    -0.510368788774E+03   -0.36946E-05   -0.54217E-05  2832   0.504E-02    0.332E-02
DAV:   8    -0.510368790573E+03   -0.17996E-05   -0.49921E-06  1464   0.153E-02
   1 F= -.51036879E+03 E0= -.51036879E+03  d E =-.105973E-38

Rb3MgI5, as DFT relaxed it:
I4/mcm; a 9.665, b 9.665, c 16.504, α 90.0, β 90.0, γ 90.0
Rb 8h 0.652 0.152 0.500
Rb 4a 0.500 0.500 0.250
Mg 4b 0.000 0.500 0.250
I 16l 0.155 0.655 0.351
I 4c 0.500 0.500 0.500
Rb has 8 or 10 I at 3.60–4.13 Å; Mg has 4 I at 2.70 Å.

The relaxation of Rb3MgI5 on the coarser k-mesh, printed by the script:
step   energy/eV  volume/Å³  force/(eV/Å)  pressure/GPa  cycles
   1  -374.55693    801.723        0.0131        -0.389       9
   2  -374.58904    785.784        0.0121        -0.163      22
   3   -374.6022    770.902        0.0079        -0.008      12

VASP's OSZICAR for Rb3MgI5, on the final 3×3×3 k-mesh:
       N       E                     dE             d eps       ncg     rms          rms(c)
DAV:   1    -0.374617802902E+03   -0.37462E+03   -0.38301E+00  1256   0.683E+00    0.356E+01
DAV:   2    -0.374601473656E+03    0.16329E-01   -0.42777E-01  1568   0.179E+00    0.119E+01
DAV:   3    -0.374603582700E+03   -0.21090E-02   -0.21896E-02  1720   0.361E-01    0.747E+00
DAV:   4    -0.374603678185E+03   -0.95485E-04   -0.49467E-03  1352   0.263E-01    0.141E+00
DAV:   5    -0.374603870274E+03   -0.19209E-03   -0.23830E-03  1392   0.189E-01    0.127E+00
DAV:   6    -0.374603854890E+03    0.15384E-04   -0.65809E-04  1504   0.686E-02    0.492E-01
DAV:   7    -0.374603848384E+03    0.65054E-05   -0.60961E-05  1328   0.230E-02    0.509E-02
DAV:   8    -0.374603844754E+03    0.36305E-05   -0.19041E-05  1176   0.162E-02
   1 F= -.37460384E+03 E0= -.37460384E+03  d E =-.721470E-28

Rb4HgI6, as DFT relaxed it:
P4/mnc; a 9.805, b 9.805, c 9.532, α 90.0, β 90.0, γ 90.0
Rb 8g 0.852 0.352 0.750
Hg 2a 0.500 0.500 0.500
I 8h 0.172 0.365 0.500
I 4e 0.500 0.500 0.782
Rb has 8 I at 3.64–3.95 Å; Hg has 2 I at 2.69 Å.

The relaxation of Rb4HgI6 on the coarser k-mesh, printed by the script:
step   energy/eV  volume/Å³  force/(eV/Å)  pressure/GPa  cycles
   1  -546.21559     946.67        0.1023        -0.474      11
   2  -546.24603    927.863        0.1053        -0.245      12
   3  -546.25695    916.455        0.0156         0.031      13

VASP's OSZICAR for Rb4HgI6, on the final 3×3×3 k-mesh:
       N       E                     dE             d eps       ncg     rms          rms(c)
DAV:   1    -0.546304537964E+03   -0.54630E+03   -0.54856E+00  1912   0.933E+00    0.243E+01
DAV:   2    -0.546259930140E+03    0.44608E-01   -0.53223E-01  2656   0.361E+00    0.386E+00
DAV:   3    -0.546268191503E+03   -0.82614E-02   -0.12472E-01  2648   0.102E+00    0.117E+01
DAV:   4    -0.546270698824E+03   -0.25073E-02   -0.38489E-02  2656   0.728E-01    0.459E+00
DAV:   5    -0.546269349265E+03    0.13496E-02   -0.10776E-02  2288   0.590E-01    0.748E+00
DAV:   6    -0.546268303746E+03    0.10455E-02   -0.65737E-03  2312   0.201E-01    0.939E-01
DAV:   7    -0.546268369493E+03   -0.65747E-04   -0.71031E-04  2720   0.794E-02    0.308E-01
DAV:   8    -0.546268382977E+03   -0.13484E-04   -0.15290E-04  2072   0.325E-02    0.785E-01
DAV:   9    -0.546268384396E+03   -0.14192E-05   -0.14051E-04  1560   0.286E-02    0.313E-01
DAV:  10    -0.546268377406E+03    0.69898E-05   -0.13354E-05  1312   0.155E-02    0.892E-02
DAV:  11    -0.546268376076E+03    0.13298E-05   -0.32959E-06  1016   0.115E-02
   1 F= -.54626838E+03 E0= -.54626838E+03  d E =-.757518E-15

RbI, as DFT relaxed it:
Fm-3m; a 7.315, b 7.315, c 7.315, α 90.0, β 90.0, γ 90.0
Rb 4a 0.000 0.000 0.000
I 4b 0.500 0.000 0.000
Rb has 6 I at 3.66 Å.

The relaxation of RbI on the coarser k-mesh, printed by the script:
step  energy/eV  volume/Å³  force/(eV/Å)  pressure/GPa  cycles
   1  -43.62844    101.096             0        -0.365       9
   2   -43.6316     99.088             0        -0.142      10
   3  -43.63206     97.866             0         0.009      10

VASP's OSZICAR for RbI, on the final 6×6×6 k-mesh:
       N       E                     dE             d eps       ncg     rms          rms(c)
DAV:   1    -0.436307764074E+02   -0.43631E+02   -0.39685E-01  1024   0.227E+00    0.667E+00
DAV:   2    -0.436322354284E+02   -0.14590E-02   -0.34637E-02  1472   0.618E-01    0.360E+00
DAV:   3    -0.436326583863E+02   -0.42296E-03   -0.10078E-02  1568   0.310E-01    0.378E+00
DAV:   4    -0.436323679095E+02    0.29048E-03   -0.71634E-04  1632   0.737E-02    0.167E+00
DAV:   5    -0.436324589623E+02   -0.91053E-04   -0.67205E-04  1424   0.103E-01    0.870E-01
DAV:   6    -0.436324503976E+02    0.85647E-05   -0.84884E-05  1536   0.278E-02    0.759E-02
DAV:   7    -0.436324538326E+02   -0.34349E-05   -0.15439E-06  1440   0.543E-03    0.769E-02
DAV:   8    -0.436324554868E+02   -0.16543E-05   -0.34272E-06  1424   0.640E-03    0.472E-02
DAV:   9    -0.436324552599E+02    0.22692E-06   -0.16278E-07  1360   0.132E-03
   1 F= -.43632455E+02 E0= -.43632455E+02  d E =-.125053E-13

RbHgI3, as DFT relaxed it:
P21/c; a 8.131, b 8.688, c 13.879, α 90.0, β 119.2, γ 90.0
Rb 4e 0.372 0.906 0.791
Hg 4e 0.778 0.945 0.579
I 4e 0.439 0.733 0.057
I 4e 0.936 0.438 0.286
I 4e 0.833 0.708 0.928
Rb has 7 I at 3.68–3.77 Å; Hg has 4 I at 2.70–3.11 Å.

The relaxation of RbHgI3 on the coarser k-mesh, printed by the script:
step   energy/eV  volume/Å³  force/(eV/Å)  pressure/GPa  cycles
   1  -568.25489    905.174        0.0494        -0.432       9
   2  -568.30091    887.172        0.0474        -0.309      13
   3  -568.33751    873.069        0.0301        -0.159      14
   4  -568.35517    863.781        0.0141        -0.076      15
   5  -568.35785    855.804        0.0051         0.036      13

VASP's OSZICAR for RbHgI3, on the final 3×3×2 k-mesh:
       N       E                     dE             d eps       ncg     rms          rms(c)
DAV:   1    -0.568481876095E+03   -0.56848E+03   -0.64318E+00  2808   0.142E+01    0.927E+00
DAV:   2    -0.568360816475E+03    0.12106E+00   -0.71565E-01  3160   0.583E+00    0.433E+00
DAV:   3    -0.568364825417E+03   -0.40089E-02   -0.20350E-01  3504   0.217E+00    0.632E+00
DAV:   4    -0.568363670572E+03    0.11548E-02   -0.32281E-02  3272   0.120E+00    0.280E+00
DAV:   5    -0.568364413681E+03   -0.74311E-03   -0.58315E-03  2992   0.358E-01    0.999E-01
DAV:   6    -0.568364598178E+03   -0.18450E-03   -0.17823E-03  3432   0.156E-01    0.229E+00
DAV:   7    -0.568364435532E+03    0.16265E-03   -0.31812E-04  3488   0.699E-02    0.115E+00
DAV:   8    -0.568364361426E+03    0.74106E-04   -0.15667E-04  3000   0.555E-02    0.418E-01
DAV:   9    -0.568364336158E+03    0.25269E-04   -0.12485E-04  2976   0.630E-02    0.214E-01
DAV:  10    -0.568364338673E+03   -0.25158E-05   -0.23269E-05  1832   0.202E-02
   1 F= -.56836434E+03 E0= -.56836434E+03  d E =-.100431E-44

TlHgI3, as DFT relaxed it:
P21/c; a 7.936, b 8.433, c 13.642, α 90.0, β 119.4, γ 90.0
Tl 4e 0.368 0.902 0.793
Hg 4e 0.775 0.948 0.579
I 4e 0.434 0.749 0.058
I 4e 0.940 0.434 0.290
I 4e 0.816 0.705 0.919
Tl has 7 I at 3.49–3.71 Å; Hg has 4 I at 2.69–3.11 Å.

The relaxation of TlHgI3 on the coarser k-mesh, printed by the script:
step   energy/eV  volume/Å³  force/(eV/Å)  pressure/GPa  cycles
   1  -706.94129    841.615        0.0598         -0.67      11
   2  -706.99741    824.884        0.0614        -0.516      11
   3  -707.04329    808.374         0.056        -0.254      16
   4  -707.07099    799.601        0.0183         -0.08      15
   5   -707.0756    794.462        0.0136         0.004      15
   6  -707.07584    795.448        0.0095        -0.004      14

VASP's OSZICAR for TlHgI3, on the final 3×3×2 k-mesh:
       N       E                     dE             d eps       ncg     rms          rms(c)
DAV:   1    -0.707140523071E+03   -0.70714E+03   -0.43719E+00  2422   0.131E+01    0.370E+00
DAV:   2    -0.707098502435E+03    0.42021E-01   -0.59019E-01  3512   0.452E+00    0.266E+00
DAV:   3    -0.707081077747E+03    0.17425E-01   -0.10269E-01  2780   0.150E+00    0.105E+00
DAV:   4    -0.707084034119E+03   -0.29564E-02   -0.20601E-02  3832   0.523E-01    0.732E-01
DAV:   5    -0.707084402899E+03   -0.36878E-03   -0.18066E-03  2756   0.231E-01    0.421E-01
DAV:   6    -0.707083762162E+03    0.64074E-03   -0.17483E-03  2704   0.219E-01    0.111E-01
DAV:   7    -0.707083809978E+03   -0.47816E-04   -0.38179E-04  2844   0.679E-02    0.492E-02
DAV:   8    -0.707083815452E+03   -0.54742E-05   -0.15183E-05  1912   0.234E-02
   1 F= -.70708382E+03 E0= -.70708382E+03  d E =-.231676E-80

RbTl3I4, as DFT relaxed it:
Cmmm; a 9.985, b 14.108, c 4.987, α 90.0, β 90.0, γ 90.0
Rb 2c 0.500 0.000 0.500
Tl 2d 0.000 0.000 0.500
Tl 4e 0.250 0.250 0.000
I 4g 0.757 0.000 0.000
I 4j 0.500 0.747 0.500
Rb has 6 I at 3.57–3.58 Å; Tl has 6 I at 3.48–3.53 Å.

The relaxation of RbTl3I4 on the coarser k-mesh, printed by the script:
step   energy/eV  volume/Å³  force/(eV/Å)  pressure/GPa  cycles
   1  -278.66843     362.01        0.0089        -0.454      33
   2  -278.68215    354.818        0.0059        -0.154      14
   3  -278.68366    351.217        0.0019         0.011      16

VASP's OSZICAR for RbTl3I4, on the final 5×3×3 k-mesh:
       N       E                     dE             d eps       ncg     rms          rms(c)
DAV:   1    -0.278737874997E+03   -0.27874E+03   -0.22270E+00  1968   0.145E+01    0.305E+00
DAV:   2    -0.278703646895E+03    0.34228E-01   -0.25348E-01  2216   0.476E+00    0.184E+00
DAV:   3    -0.278693999149E+03    0.96477E-02   -0.46258E-02  2176   0.194E+00    0.261E+00
DAV:   4    -0.278693056344E+03    0.94280E-03   -0.86566E-03  2232   0.604E-01    0.250E+00
DAV:   5    -0.278691807740E+03    0.12486E-02   -0.24017E-03  2312   0.475E-01    0.101E+00
DAV:   6    -0.278691672632E+03    0.13511E-03   -0.12885E-03  2288   0.300E-01    0.294E-01
DAV:   7    -0.278691677834E+03   -0.52018E-05   -0.12852E-04  2160   0.734E-02    0.191E-01
DAV:   8    -0.278691684288E+03   -0.64541E-05   -0.56465E-05  2000   0.564E-02    0.587E-02
DAV:   9    -0.278691687581E+03   -0.32931E-05   -0.32157E-05  1768   0.271E-02    0.187E-02
DAV:  10    -0.278691687559E+03    0.22115E-07   -0.14422E-06  1032   0.113E-02
   1 F= -.27869169E+03 E0= -.27869169E+03  d E =-.224902E-15
